# Phonons of S15 in DFT: VBSO3

Calculated with VASP (r²SCAN+rVV10) and phonopy.

## The displacements

| Run | Atom | Displacement (Å) | Energy above the undisplaced cell (meV) | Restoring force over displacement (eV/Å²) | Electronic steps |
| --- | --- | --- | --- | --- | --- |
| 1 | B 1 | 0.0200 0.0001 0.0001 | 9.48 | 48.012 | 29 |
| 2 | B 1 | −0.0077 0.0185 −0.0001 | 5.14 | 25.662 | 29 |
| 3 | B 1 | −0.0011 −0.0019 0.0199 | 7.75 | 38.086 | 30 |
| 4 | B 2 | 0.0200 0.0001 0.0001 | 8.10 | 40.708 | 29 |
| 5 | B 2 | −0.0077 0.0185 −0.0001 | 2.90 | 15.014 | 29 |
| 6 | B 2 | −0.0011 −0.0019 0.0199 | 8.94 | 44.916 | 29 |
| 7 | B 3 | 0.0200 0.0001 0.0001 | 9.47 | 45.994 | 30 |
| 8 | B 3 | −0.0077 0.0185 −0.0001 | 4.87 | 24.975 | 29 |
| 9 | B 3 | −0.0011 −0.0019 0.0199 | 7.78 | 39.948 | 29 |
| 10 | B 4 | 0.0200 0.0001 0.0001 | 8.03 | 40.718 | 30 |
| 11 | B 4 | −0.0077 0.0185 −0.0001 | 3.15 | 14.890 | 29 |
| 12 | B 4 | −0.0011 −0.0019 0.0199 | 9.25 | 48.017 | 29 |
| 13 | O 9 | 0.0200 0.0001 0.0001 | 7.85 | 40.263 | 29 |
| 14 | O 9 | −0.0077 0.0185 −0.0001 | 2.19 | 10.514 | 29 |
| 15 | O 9 | −0.0011 −0.0019 0.0199 | 3.65 | 18.785 | 29 |
| 16 | O 10 | 0.0200 0.0001 0.0001 | 5.17 | 25.723 | 29 |
| 17 | O 10 | −0.0077 0.0185 −0.0001 | 2.24 | 10.578 | 29 |
| 18 | O 10 | −0.0011 −0.0019 0.0199 | 3.17 | 15.208 | 29 |
| 19 | O 11 | 0.0200 0.0001 0.0001 | 7.46 | 36.897 | 30 |
| 20 | O 11 | −0.0077 0.0185 −0.0001 | 2.03 | 10.350 | 29 |
| 21 | O 11 | −0.0011 −0.0019 0.0199 | 3.91 | 19.300 | 29 |
| 22 | O 12 | 0.0200 0.0001 0.0001 | 3.60 | 14.431 | 30 |
| 23 | O 12 | −0.0077 0.0185 −0.0001 | 1.35 | 8.437 | 29 |
| 24 | O 12 | −0.0011 −0.0019 0.0199 | 1.29 | 9.600 | 29 |
| 25 | O 13 | 0.0200 0.0001 0.0001 | 5.47 | 27.374 | 29 |
| 26 | O 13 | −0.0077 0.0185 −0.0001 | 1.86 | 10.314 | 29 |
| 27 | O 13 | −0.0011 −0.0019 0.0199 | 3.11 | 14.875 | 29 |
| 28 | O 14 | 0.0200 0.0001 0.0001 | 9.19 | 45.954 | 29 |
| 29 | O 14 | −0.0077 0.0185 −0.0001 | 2.80 | 14.180 | 29 |
| 30 | O 14 | −0.0011 −0.0019 0.0199 | 6.58 | 32.650 | 29 |
| 31 | O 15 | 0.0200 0.0001 0.0001 | 2.47 | 12.536 | 29 |
| 32 | O 15 | −0.0077 0.0185 −0.0001 | 3.05 | 15.337 | 30 |
| 33 | O 15 | −0.0011 −0.0019 0.0199 | 6.26 | 31.968 | 29 |
| 34 | O 16 | 0.0200 0.0001 0.0001 | 3.25 | 15.299 | 29 |
| 35 | O 16 | −0.0077 0.0185 −0.0001 | 1.59 | 8.007 | 29 |
| 36 | O 16 | −0.0011 −0.0019 0.0199 | 8.45 | 40.666 | 29 |
| 37 | O 17 | 0.0200 0.0001 0.0001 | 2.56 | 12.671 | 29 |
| 38 | O 17 | −0.0077 0.0185 −0.0001 | 3.34 | 16.076 | 30 |
| 39 | O 17 | −0.0011 −0.0019 0.0199 | 6.09 | 30.065 | 29 |
| 40 | O 18 | 0.0200 0.0001 0.0001 | 2.88 | 15.223 | 29 |
| 41 | O 18 | −0.0077 0.0185 −0.0001 | 1.91 | 8.461 | 29 |
| 42 | O 18 | −0.0011 −0.0019 0.0199 | 2.51 | 9.412 | 29 |
| 43 | O 19 | 0.0200 0.0001 0.0001 | 3.14 | 15.100 | 29 |
| 44 | O 19 | −0.0077 0.0185 −0.0001 | 1.39 | 7.920 | 29 |
| 45 | O 19 | −0.0011 −0.0019 0.0199 | 8.94 | 44.272 | 29 |
| 46 | O 20 | 0.0200 0.0001 0.0001 | 9.27 | 46.342 | 30 |
| 47 | O 20 | −0.0077 0.0185 −0.0001 | 3.06 | 14.563 | 29 |
| 48 | O 20 | −0.0011 −0.0019 0.0199 | 6.48 | 32.324 | 29 |
| 49 | S 33 | 0.0200 0.0001 0.0001 | 0.98 | 4.132 | 29 |
| 50 | S 33 | −0.0077 0.0185 −0.0001 | 1.16 | 6.369 | 30 |
| 51 | S 33 | −0.0011 −0.0019 0.0199 | 2.98 | 15.853 | 29 |
| 52 | S 34 | 0.0200 0.0001 0.0001 | 0.64 | 4.381 | 29 |
| 53 | S 34 | −0.0077 0.0185 −0.0001 | 1.44 | 7.071 | 29 |
| 54 | S 34 | −0.0011 −0.0019 0.0199 | 3.18 | 14.890 | 29 |
| 55 | S 35 | 0.0200 0.0001 0.0001 | 0.70 | 4.154 | 29 |
| 56 | S 35 | −0.0077 0.0185 −0.0001 | 1.46 | 6.474 | 29 |
| 57 | S 35 | −0.0011 −0.0019 0.0199 | 3.13 | 14.501 | 30 |
| 58 | S 36 | 0.0200 0.0001 0.0001 | 1.13 | 4.451 | 29 |
| 59 | S 36 | −0.0077 0.0185 −0.0001 | 1.44 | 7.336 | 30 |
| 60 | S 36 | −0.0011 −0.0019 0.0199 | 3.02 | 16.217 | 30 |
| 61 | V 41 | 0.0200 0.0001 0.0001 | 4.84 | 24.213 | 29 |
| 62 | V 41 | −0.0077 0.0185 −0.0001 | 4.01 | 19.547 | 29 |
| 63 | V 41 | −0.0011 −0.0019 0.0199 | 4.37 | 23.595 | 29 |
| 64 | V 42 | 0.0200 0.0001 0.0001 | 4.43 | 23.612 | 29 |
| 65 | V 42 | −0.0077 0.0185 −0.0001 | 3.81 | 19.158 | 30 |
| 66 | V 42 | −0.0011 −0.0019 0.0199 | 5.55 | 24.764 | 30 |
| 67 | V 43 | 0.0200 0.0001 0.0001 | 4.31 | 24.176 | 29 |
| 68 | V 43 | −0.0077 0.0185 −0.0001 | 4.02 | 19.774 | 29 |
| 69 | V 43 | −0.0011 −0.0019 0.0199 | 5.09 | 23.982 | 29 |
| 70 | V 44 | 0.0200 0.0001 0.0001 | 5.13 | 22.101 | 30 |
| 71 | V 44 | −0.0077 0.0185 −0.0001 | 3.67 | 18.873 | 29 |
| 72 | V 44 | −0.0011 −0.0019 0.0199 | 4.36 | 24.795 | 29 |
| 73 | B 1 | −0.0200 −0.0001 −0.0001 | 9.31 | 45.977 | 29 |
| 74 | B 1 | 0.0077 −0.0185 0.0001 | 5.00 | 25.037 | 29 |
| 75 | B 1 | 0.0011 0.0019 −0.0199 | 7.84 | 39.878 | 29 |
| 76 | B 2 | −0.0200 −0.0001 −0.0001 | 8.18 | 40.727 | 29 |
| 77 | B 2 | 0.0077 −0.0185 0.0001 | 3.09 | 14.910 | 30 |
| 78 | B 2 | 0.0011 0.0019 −0.0199 | 9.66 | 48.110 | 29 |
| 79 | B 3 | −0.0200 −0.0001 −0.0001 | 9.33 | 48.017 | 29 |
| 80 | B 3 | 0.0077 −0.0185 0.0001 | 5.25 | 25.594 | 29 |
| 81 | B 3 | 0.0011 0.0019 −0.0199 | 7.84 | 38.162 | 29 |
| 82 | B 4 | −0.0200 −0.0001 −0.0001 | 8.24 | 40.704 | 30 |
| 83 | B 4 | 0.0077 −0.0185 0.0001 | 2.83 | 14.991 | 30 |
| 84 | B 4 | 0.0011 0.0019 −0.0199 | 9.31 | 44.828 | 29 |
| 85 | O 9 | −0.0200 −0.0001 −0.0001 | 7.58 | 36.898 | 30 |
| 86 | O 9 | 0.0077 −0.0185 0.0001 | 1.98 | 10.314 | 29 |
| 87 | O 9 | 0.0011 0.0019 −0.0199 | 3.98 | 19.314 | 29 |
| 88 | O 10 | −0.0200 −0.0001 −0.0001 | 5.45 | 27.387 | 29 |
| 89 | O 10 | 0.0077 −0.0185 0.0001 | 1.94 | 10.335 | 29 |
| 90 | O 10 | 0.0011 0.0019 −0.0199 | 2.84 | 14.904 | 29 |
| 91 | O 11 | −0.0200 −0.0001 −0.0001 | 7.96 | 40.252 | 30 |
| 92 | O 11 | 0.0077 −0.0185 0.0001 | 2.16 | 10.541 | 29 |
| 93 | O 11 | 0.0011 0.0019 −0.0199 | 3.71 | 18.768 | 29 |
| 94 | O 12 | −0.0200 −0.0001 −0.0001 | 2.31 | 15.159 | 29 |
| 95 | O 12 | 0.0077 −0.0185 0.0001 | 2.03 | 8.447 | 29 |
| 96 | O 12 | 0.0011 0.0019 −0.0199 | 2.52 | 9.396 | 29 |
| 97 | O 13 | −0.0200 −0.0001 −0.0001 | 5.15 | 25.717 | 29 |
| 98 | O 13 | 0.0077 −0.0185 0.0001 | 2.32 | 10.568 | 29 |
| 99 | O 13 | 0.0011 0.0019 −0.0199 | 2.90 | 15.184 | 29 |
| 100 | O 14 | −0.0200 −0.0001 −0.0001 | 9.24 | 46.202 | 29 |
| 101 | O 14 | 0.0077 −0.0185 0.0001 | 2.96 | 14.619 | 30 |
| 102 | O 14 | 0.0011 0.0019 −0.0199 | 6.41 | 32.232 | 29 |
| 103 | O 15 | −0.0200 −0.0001 −0.0001 | 2.58 | 12.659 | 29 |
| 104 | O 15 | 0.0077 −0.0185 0.0001 | 3.23 | 16.073 | 29 |
| 105 | O 15 | 0.0011 0.0019 −0.0199 | 6.13 | 30.043 | 29 |
| 106 | O 16 | −0.0200 −0.0001 −0.0001 | 2.84 | 15.104 | 29 |
| 107 | O 16 | 0.0077 −0.0185 0.0001 | 1.60 | 7.902 | 30 |
| 108 | O 16 | 0.0011 0.0019 −0.0199 | 8.51 | 44.260 | 29 |
| 109 | O 17 | −0.0200 −0.0001 −0.0001 | 2.49 | 12.548 | 29 |
| 110 | O 17 | 0.0077 −0.0185 0.0001 | 2.94 | 15.338 | 29 |
| 111 | O 17 | 0.0011 0.0019 −0.0199 | 6.31 | 32.013 | 30 |
| 112 | O 18 | −0.0200 −0.0001 −0.0001 | 3.05 | 14.468 | 30 |
| 113 | O 18 | 0.0077 −0.0185 0.0001 | 1.47 | 8.474 | 29 |
| 114 | O 18 | 0.0011 0.0019 −0.0199 | 1.30 | 9.656 | 29 |
| 115 | O 19 | −0.0200 −0.0001 −0.0001 | 2.95 | 15.329 | 29 |
| 116 | O 19 | 0.0077 −0.0185 0.0001 | 1.80 | 8.023 | 29 |
| 117 | O 19 | 0.0011 0.0019 −0.0199 | 8.03 | 40.722 | 30 |
| 118 | O 20 | −0.0200 −0.0001 −0.0001 | 9.22 | 46.089 | 29 |
| 119 | O 20 | 0.0077 −0.0185 0.0001 | 2.68 | 14.114 | 30 |
| 120 | O 20 | 0.0011 0.0019 −0.0199 | 6.54 | 32.733 | 30 |
| 121 | S 33 | −0.0200 −0.0001 −0.0001 | 0.69 | 4.152 | 29 |
| 122 | S 33 | 0.0077 −0.0185 0.0001 | 1.42 | 6.456 | 29 |
| 123 | S 33 | 0.0011 0.0019 −0.0199 | 3.09 | 14.504 | 29 |
| 124 | S 34 | −0.0200 −0.0001 −0.0001 | 1.12 | 4.451 | 30 |
| 125 | S 34 | 0.0077 −0.0185 0.0001 | 1.45 | 7.309 | 29 |
| 126 | S 34 | 0.0011 0.0019 −0.0199 | 3.04 | 16.219 | 29 |
| 127 | S 35 | −0.0200 −0.0001 −0.0001 | 0.97 | 4.129 | 28 |
| 128 | S 35 | 0.0077 −0.0185 0.0001 | 1.11 | 6.385 | 29 |
| 129 | S 35 | 0.0011 0.0019 −0.0199 | 2.94 | 15.843 | 30 |
| 130 | S 36 | −0.0200 −0.0001 −0.0001 | 0.63 | 4.378 | 29 |
| 131 | S 36 | 0.0077 −0.0185 0.0001 | 1.44 | 7.083 | 29 |
| 132 | S 36 | 0.0011 0.0019 −0.0199 | 3.20 | 14.882 | 30 |
| 133 | V 41 | −0.0200 −0.0001 −0.0001 | 4.83 | 24.145 | 30 |
| 134 | V 41 | 0.0077 −0.0185 0.0001 | 3.84 | 19.790 | 29 |
| 135 | V 41 | 0.0011 0.0019 −0.0199 | 5.16 | 24.041 | 30 |
| 136 | V 42 | −0.0200 −0.0001 −0.0001 | 4.74 | 22.180 | 29 |
| 137 | V 42 | 0.0077 −0.0185 0.0001 | 3.82 | 18.899 | 29 |
| 138 | V 42 | 0.0011 0.0019 −0.0199 | 4.38 | 24.867 | 29 |
| 139 | V 43 | −0.0200 −0.0001 −0.0001 | 5.37 | 24.228 | 29 |
| 140 | V 43 | 0.0077 −0.0185 0.0001 | 3.81 | 19.502 | 29 |
| 141 | V 43 | 0.0011 0.0019 −0.0199 | 4.42 | 23.554 | 29 |
| 142 | V 44 | −0.0200 −0.0001 −0.0001 | 4.00 | 23.537 | 29 |
| 143 | V 44 | 0.0077 −0.0185 0.0001 | 3.94 | 19.174 | 29 |
| 144 | V 44 | 0.0011 0.0019 −0.0199 | 5.54 | 24.698 | 29 |

## The run that the report quotes

```
DAV:  23    -0.487112508238E+03   -0.56671E-04   -0.21359E-04 12896   0.979E-02    0.478E-02
DAV:  24    -0.487112533278E+03   -0.25041E-04   -0.75097E-05 12456   0.571E-02    0.390E-02
DAV:  25    -0.487112561468E+03   -0.28190E-04   -0.81242E-05 10824   0.528E-02    0.273E-02
DAV:  26    -0.487112577233E+03   -0.15765E-04   -0.77743E-05 10648   0.464E-02    0.182E-02
DAV:  27    -0.487112581767E+03   -0.45344E-05   -0.27311E-05  8704   0.328E-02    0.101E-02
DAV:  28    -0.487112586823E+03   -0.50563E-05   -0.14079E-05  7632   0.232E-02    0.542E-03
DAV:  29    -0.487112588108E+03   -0.12843E-05   -0.27308E-06  5632   0.169E-02
   1 F= -.48711259E+03 E0= -.48711258E+03  d E =-.181803E-04  mag=     8.0001
```

```
  FREE ENERGIE OF THE ION-ELECTRON SYSTEM (eV)
  ---------------------------------------------------
  free  energy   TOTEN  =      -487.11258811 eV

  energy  without entropy=     -487.11256993  energy(sigma->0) =     -487.11257902
 POSITION                                       TOTAL-FORCE (eV/Angst)
 -----------------------------------------------------------------------------------
      0.24545      4.82384      6.04472        -0.004119      0.011346      0.004123
      1.11988      2.04483      7.23683        -0.147490      0.029494      0.970148
     -0.97935      2.16595      8.82246         0.080111     -0.015441     -0.074487
     -1.85202      4.94677      7.60912         0.004453     -0.008975      0.013516
      4.09097      5.32259      1.09656         0.010618     -0.004603     -0.008905
      4.96364      2.54178      2.30990        -0.003758      0.006633     -0.014767
      2.86617      2.66471      3.87430         0.003716      0.000636     -0.003983
      1.99283      5.44565      2.66231        -0.002144     -0.004874     -0.009148
      4.88362      2.11129      8.39175        -0.048206     -0.001531      0.001805
      2.29638      2.58911      7.79471        -0.037033     -0.024386     -0.120222
      1.52810      4.90859      6.50154        -0.001226     -0.000483     -0.007246
      5.56423      2.21212      5.63760        -0.049830     -0.000432      0.047973
      4.11640      4.43160      7.09820         0.000238      0.012744     -0.009741
     -0.77932      5.23936      6.83514         0.004178      0.003272     -0.006368
     -0.02020      4.27618      4.81440         0.006363     -0.005929      0.008462
     -1.78049      5.13921      8.94632        -0.008092     -0.002809     -0.008785
     -0.16922      3.68067      0.13085        -0.001904      0.003768      0.038971
      0.85029      4.80961      9.25774         0.009795     -0.004956     -0.031191
      1.04904      1.84784      5.92027         0.032207     -0.076118     -0.489893
      0.04519      1.75407      8.03047         0.210324      0.065127     -0.198753
      1.58352      2.57996      3.41748        -0.001861     -0.005544      0.009578
     -1.00478      3.05694      2.82081         0.005256     -0.011149      0.014649
     -1.77200      5.37726      1.52727        -0.004810      0.002844     -0.002976
      2.26133      2.67893      0.66128         0.001538      0.009859      0.033683
      0.81524      4.89943      2.12431        -0.000941      0.005702      0.009944
      3.06643      5.73447      1.88855        -0.000186      0.008681      0.001892
      3.28083      3.80788      9.78817         0.000350      0.007158      0.001572
      2.06258      5.64070      3.99875         0.004994     -0.009943      0.010279
      3.13182      3.21237      5.10462        -0.005600     -0.011006     -0.000977
     -2.45261      5.27642      4.28142         0.032894     -0.005099     -0.028629
      4.89210      2.34934      0.97270         0.006514      0.003235      0.010450
      3.89094      2.24919      3.08388        -0.003027     -0.002234      0.005516
      3.53008      7.23903      6.47602        -0.006835      0.000555      0.003590
      2.76957      6.91411      8.31447         0.010207      0.002053     -0.004669
      2.88274     -0.21859      8.41644         0.013213     -0.006600     -0.013628
      3.64357      0.10613      6.57799        -0.015898     -0.005989      0.015967
      0.22887      7.70714      1.50258        -0.006299      0.006272      0.009128
     -0.53195      7.38242      3.34103         0.011920      0.003006     -0.007197
     -0.41846      0.24952      3.44300         0.003218      0.006279      0.006894
      0.34205      0.57444      1.60455        -0.005791      0.002423      0.000156
     -0.08841      5.65678      0.34575         0.000454     -0.016689      0.009337
      0.84141      2.82993      1.62065         0.003532      0.004359     -0.042437
     -0.10121      2.29999      4.59999        -0.055098      0.028520     -0.171862
     -1.02951      5.12683      3.32392        -0.032610     -0.002035      0.020447
      3.21283      5.18856      5.31903        -0.021890      0.005019      0.019122
      4.14112      2.36171      6.59510         0.046574      0.013126     -0.001061
      3.20003      1.83177      9.57327        -0.019542      0.012488     -0.038622
      2.27021      4.65861      8.29837        -0.018482     -0.027777      0.028345
 -----------------------------------------------------------------------------------
    total drift:                               -0.000093     -0.000029     -0.001144
```

## Frequencies at the wave vectors that the supercell holds, in THz
